# Phonons of ErBr3 in DFT: LiErAlPbBr9

Calculated with VASP (r²SCAN+rVV10) and phonopy.

## The displacements

| Run | Atom | Displacement (Å) | Energy above the undisplaced cell (meV) | Restoring force over displacement (eV/Å²) | Electronic steps |
| --- | --- | --- | --- | --- | --- |
| 1 | Br 1 | 0.0110 0.0115 −0.0121 | 1.39 | 5.549 | 40 |
| 2 | Br 1 | 0.0110 −0.0115 −0.0121 | 0.87 | 4.172 | 18 |
| 3 | Br 1 | −0.0136 −0.0101 −0.0106 | 0.16 | 1.551 | 19 |
| 4 | Br 9 | 0.0110 0.0115 −0.0121 | 0.29 | 2.661 | 18 |
| 5 | Br 9 | −0.0136 −0.0101 −0.0106 | 0.70 | 5.589 | 18 |
| 6 | Er 25 | 0.0110 0.0115 −0.0121 | 1.79 | 8.750 | 21 |
| 7 | Er 25 | −0.0136 −0.0101 −0.0106 | 1.77 | 8.790 | 15 |
| 8 | Br 1 | −0.0110 −0.0115 0.0121 | 0.89 | 5.801 | 40 |
| 9 | Br 1 | −0.0110 0.0115 0.0121 | 0.87 | 4.382 | 16 |
| 10 | Br 1 | 0.0136 0.0101 0.0106 | 0.46 | 1.534 | 18 |
| 11 | Br 9 | −0.0110 −0.0115 0.0121 | 0.77 | 2.632 | 20 |
| 12 | Br 9 | 0.0136 0.0101 0.0106 | 1.51 | 5.335 | 15 |
| 13 | Er 25 | −0.0110 −0.0115 0.0121 | 1.74 | 8.709 | 12 |
| 14 | Er 25 | 0.0136 0.0101 0.0106 | 1.80 | 8.834 | 19 |

## The run that the report quotes

```
DAV:  13    -0.650761508523E+03    0.66392E-04   -0.13832E-04   520   0.507E-02    0.499E-02
DAV:  14    -0.650761503594E+03    0.49283E-05   -0.52143E-06   296   0.182E-02    0.560E-02
DAV:  15    -0.650761495224E+03    0.83707E-05   -0.16362E-06   224   0.115E-02    0.774E-02
DAV:  16    -0.650761516977E+03   -0.21754E-04   -0.13629E-05   376   0.204E-02    0.191E-02
DAV:  17    -0.650761523449E+03   -0.64712E-05   -0.44644E-06   280   0.117E-02    0.411E-03
DAV:  18    -0.650761526198E+03   -0.27497E-05   -0.53408E-07   200   0.740E-03    0.725E-03
DAV:  19    -0.650761525924E+03    0.27384E-06   -0.38721E-07   200   0.680E-03
   1 F= -.65076153E+03 E0= -.65076153E+03  d E =-.101281E-25
```

```
  FREE ENERGIE OF THE ION-ELECTRON SYSTEM (eV)
  ---------------------------------------------------
  free  energy   TOTEN  =      -650.76152592 eV

  energy  without entropy=     -650.76152592  energy(sigma->0) =     -650.76152592
 POSITION                                       TOTAL-FORCE (eV/Angst)
 -----------------------------------------------------------------------------------
     -2.39469     -2.10600     -7.92695        -0.002901     -0.012393      0.005355
      6.91408     -2.10600    -14.28734        -0.012255     -0.008510      0.005189
      4.59581     -2.10600     -7.92558        -0.007756     -0.008503      0.002089
     -0.07642     -2.10600    -14.28871         0.002865     -0.019672      0.016727
      3.41883     -3.93517    -14.28803         0.009468      0.014401     -0.001349
      1.10056     -3.93517     -7.92626        -0.005586      0.009109      0.002264
      4.59581      2.10600     -7.92558        -0.009721      0.009548      0.004031
     -5.88995     -3.93517     -7.92763        -0.007138      0.007702      0.004621
     -1.33037      0.00000    -11.12477        -0.007182      0.002007     -0.024223
      2.16488     -6.04117    -11.12408         0.005522     -0.002509     -0.008119
      5.66014     -0.00000    -11.12340        -0.010559     -0.004739     -0.027480
      3.34187     -0.00000     -4.76164        -0.009129      0.000469     -0.027324
      1.29467      0.00000     -7.96189         0.006069     -0.000613      0.024168
      4.78993     -6.04117     -7.96120         0.006761      0.001492      0.025089
      0.11769     -6.04117    -14.32433         0.039640      0.032879      0.072766
     -2.20058     -6.04117     -7.96257         0.006960     -0.005143      0.028101
      2.35899     -2.10600    -11.15970         0.027564      0.039306      0.044980
      0.04072     -2.10600     -4.79794         0.006038     -0.010850     -0.004315
      9.34950     -2.10600    -11.15833         0.003383     -0.011370     -0.004562
     -1.13626     -8.14717    -11.16039         0.004831     -0.011671     -0.001221
     -3.45453     -3.93517     -4.79863         0.009172      0.005869     -0.000711
      5.85425     -3.93517    -11.15902         0.000599      0.011452     -0.003389
      3.53598     -3.93517     -4.79726         0.005864      0.010672     -0.004354
     -1.13626     -3.93517    -11.16039         0.020354      0.013278     -0.010947
      1.15491     -4.02041    -12.71359        -0.125093     -0.094937     -0.083702
     -1.17699     -4.03049     -6.36245        -0.001743      0.004505     -0.000151
      2.31827      2.01068     -6.36176         0.010540     -0.000163      0.001232
      5.81352     -4.03049     -6.36108         0.002258     -0.001299     -0.000249
      1.14128     -8.05185    -12.72421        -0.017542      0.024509     -0.024961
      4.63654     -2.01068    -12.72352         0.035982      0.013623     -0.013749
      2.31827     -2.01068     -6.36176         0.003300      0.000534      0.005182
      5.81352      4.03049     -6.36108         0.009440     -0.008982     -0.000987
 -----------------------------------------------------------------------------------
    total drift:                               -0.000133      0.000097     -0.000071
```

## Frequencies at the wave vectors that the supercell holds, in THz

(0.500, 0.500, 0.500): 0.75 0.87 1.11 1.48 1.54 1.58 1.84 1.85 1.87 1.89 2.45 2.66 3.92 4.01 4.19 4.22 4.39 4.83 4.88 4.89 4.93 5.44 5.47 5.50

(−0.250, −0.250, −0.250): 0.94 0.96 1.14 1.24 1.39 1.60 1.67 1.76 1.95 2.25 2.46 2.72 3.89 3.99 4.08 4.22 4.34 4.73 4.82 4.91 4.92 5.58 5.59 5.69

Further known sources of error: the mesh of k-points or wave vectors.
